# Powder patterns and thermal motion: AgB3PbF12, polymorph S14

DFT here is VASP in r²SCAN+rVV10.

The nominal charges in AgB3PbF12 are Ag +1, B +3, Pb +2 and F -1.

Conventional cell of polymorph S14 at 300 K, from DFT's static cell and the learned potential's expansion by zero-point and thermal motion together
| Space group | a (Å) | b | c | α (°) | β | γ |
| --- | --- | --- | --- | --- | --- | --- |
| P2_1 | 6.716 | 9.122 | 6.955 | 90.0 | 99.3 | 90.0 |

Its highest X-ray peaks from 2θ = 3.1° to 70°, simulated for a wavelength of 1.5406 Å and lines 0.12° wide, each given by the reflection that adds the most at its top, and how far the learned potential's own cell would shift that
| h k l | d (Å) | 2θ (°) | Peak's height (highest = 100) | Shift in 2θ (°) |
| --- | --- | --- | --- | --- |
| 0 1 1 | 5.485 | 16.15 | 58 | −0.09 |
| 1 1 0 | 5.362 | 16.52 | 100 | −0.16 |
| 0 2 0 | 4.561 | 19.45 | 82 | −0.13 |
| 1 1 −1 | 4.522 | 19.62 | 84 | −0.14 |
| 0 0 2 | 3.432 | 25.94 | 76 | −0.13 |
| 1 2 1 | 3.175 | 28.08 | 77 | −0.22 |

Mean square displacements in S14 at 300 K, in the learned potential (Å²)
| B | F | Ag | Pb |
| --- | --- | --- | --- |
| 0.0184 | 0.0302 | 0.0286 | 0.0167 |

Limits and warnings
Texture, absorption, anomalous scattering and diffuse scattering are left out.
Neutrons are strongly absorbed by natural B, and that absorption is left out.
With the force constants interpolated between the supercell's own wave vectors, S14 has imaginary modes down to 0.11i THz, which are left out of any sum that meets them. At q = (−1/17, 1/17, −1/17) in the conventional cell's reciprocal axes, interpolation gives 0.11i THz, and a supercell that holds that wave vector gives 0.20 THz. So that mode is an artefact of the interpolation.
In S14 59% of the rms force at 600 K isn't harmonic, so its values at that temperature and above are rough.
For Ag in S14 53% of the rms force isn't harmonic at 300 K, so that element's motion is rough from there.
No separate long-range electric term is added to the phonons, so the splitting of longitudinal from transverse optical modes is missing at Γ and rough near it.


The expansion behind the warm cell proved to hang on the size of the strains used to find it, so that cell and its lines' angles
  are rough.